# Thermodynamic integration for S1: CsNa5O3

Its self-consistent runs, the preliminary ones and those for corrections included. Energies and band edges depend on the cutoff and k-points, and different programs and functionals share no zero
| Program | Functional | Cutoff (eV) | Cell | Å³/atom | k-points | Energy (eV) | Pressure (GPa) | Largest force (eV/Å) |
| --- | --- | --- | --- | --- | --- | --- | --- | --- |
| VASP | r2scan+rvv10 | 600 | Cs2Na10O6 | 15.853 | 10 | −144.55767 | 0.067 | 0.0215 |
| VASP | r2scan+rvv10 | 600 | Cs4Na20O12 | 20.351 | 5 | −276.65707 | 0.185 | 4.8263 |
| VASP | r2scan+rvv10 | 600 | Cs4Na20O12 | 22.939 | 5 | −279.84825 | −0.440 | 3.8764 |
| VASP | r2scan+rvv10 | 600 | Cs4Na20O12 | 22.081 | 5 | −282.18149 | −0.035 | 2.6416 |
| VASP | r2scan+rvv10 | 600 | Cs4Na20O12 | 16.299 | 5 | −287.35872 | 0.163 | 1.0664 |
| VASP | r2scan+rvv10 | 600 | Cs4Na20O12 | 20.804 | 5 | −274.77525 | 0.488 | 3.3159 |
| VASP | r2scan+rvv10 | 600 | Cs4Na20O12 | 20.343 | 5 | −278.29705 | −0.284 | 3.0460 |
| VASP | r2scan+rvv10 | 600 | Cs4Na20O12 | 26.328 | 5 | −281.27493 | −1.678 | 2.1130 |
| VASP | r2scan+rvv10 | 600 | Cs4Na20O12 | 20.546 | 5 | −282.72522 | −1.363 | 1.7586 |
| VASP | r2scan+rvv10 | 600 | Cs4Na20O12 | 18.922 | 5 | −280.54893 | −1.850 | 2.8309 |
| VASP | r2scan+rvv10 | 600 | Cs4Na20O12 | 20.735 | 5 | −283.96196 | −1.068 | 1.5895 |
| VASP | r2scan+rvv10 | 600 | Cs4Na20O12 | 16.685 | 5 | −287.16869 | −0.849 | 1.1962 |
| VASP | r2scan+rvv10 | 600 | Cs4Na20O12 | 20.278 | 5 | −285.10039 | −0.800 | 1.7087 |
| VASP | r2scan+rvv10 | 600 | Cs4Na20O12 | 19.378 | 5 | −283.86829 | −0.652 | 2.2149 |
